# A search for hops corrected by DFT for S2: Rb9Ca5Sn4H27

Its self-consistent runs
| Program | Functional | Cutoff (eV) | Cell | Å³/atom | k-points | Energy (eV) | Pressure (GPa) | Largest force (eV/Å) |
| --- | --- | --- | --- | --- | --- | --- | --- | --- |
| VASP | r2scan+rvv10 (charge -1) | 600 | Rb17Ca10Sn8H54 | 19.599 | 1 | −790.06393 | 0.400 | 0.4952 |
| VASP | r2scan+rvv10 (charge -1) | 600 | Rb17Ca10Sn8H54 | 19.599 | 1 | −789.95104 | 0.275 | 2.6222 |
| VASP | r2scan+rvv10 (charge -1) | 600 | Rb17Ca10Sn8H54 | 19.599 | 1 | −790.10434 | 0.302 | 0.2680 |
| VASP | r2scan+rvv10 (charge -1) | 600 | Rb17Ca10Sn8H54 | 19.599 | 1 | −790.11448 | 0.348 | 0.1661 |
| VASP | r2scan+rvv10 (charge -1) | 600 | Rb17Ca10Sn8H54 | 19.599 | 1 | −789.96806 | 0.403 | 0.2047 |
| VASP | r2scan+rvv10 (charge -1) | 600 | Rb17Ca10Sn8H54 | 19.599 | 1 | −789.98909 | 0.299 | 0.8673 |
| VASP | r2scan+rvv10 (charge -1) | 600 | Rb17Ca10Sn8H54 | 19.599 | 1 | −789.98046 | 0.274 | 0.2015 |
| VASP | r2scan+rvv10 (charge -1) | 600 | Rb17Ca10Sn8H54 | 19.599 | 1 | −790.00338 | 0.322 | 0.1220 |
| VASP | r2scan+rvv10 (charge -1) | 600 | Rb17Ca10Sn8H54 | 19.599 | 1 | −789.76993 | 0.447 | 0.2091 |
| VASP | r2scan+rvv10 (charge -1) | 600 | Rb17Ca10Sn8H54 | 19.599 | 1 | −789.80889 | 0.370 | 0.2798 |
| VASP | r2scan+rvv10 (charge -1) | 600 | Rb17Ca10Sn8H54 | 19.599 | 1 | −789.96034 | 0.385 | 0.1741 |
| VASP | r2scan+rvv10 (charge -1) | 600 | Rb17Ca10Sn8H54 | 19.599 | 1 | −789.99027 | 0.296 | 0.4801 |
| VASP | r2scan+rvv10 (charge -1) | 600 | Rb17Ca10Sn8H54 | 19.599 | 1 | −789.98725 | 0.281 | 0.2683 |
